# More states and competing phases in DFT: Si3Sn2Se9O

DFT here is VASP in r²SCAN+rVV10.

F2-2, as DFT relaxed it:
P1; a 9.378, b 10.383, c 18.539, α 90.3, β 90.0, γ 116.8
Si 0.074 0.048 0.330
Si 0.669 0.753 0.875
Si 0.452 0.840 0.526
Si 0.848 0.687 0.749
Si 0.335 0.493 0.903
Si 0.670 0.252 0.120
Si 0.595 0.013 0.847
Si 0.169 0.753 0.375
Si 0.913 0.818 0.002
Si 0.364 0.665 0.224
Si 0.778 0.457 0.421
Si 0.170 0.253 0.631
Sn 0.580 0.559 0.580
Sn 0.465 0.355 0.273
Sn 0.863 0.150 0.477
Sn 0.774 0.946 0.171
Sn 0.086 0.563 0.064
Sn 0.962 0.357 0.788
Sn 0.358 0.148 0.963
Sn 0.275 0.942 0.687
Se 0.107 0.861 0.282
Se 0.898 0.942 0.421
Se 0.584 0.352 0.032
Se 0.977 0.646 0.957
Se 0.387 0.434 0.683
Se 0.281 0.729 0.620
Se 0.015 0.148 0.233
Se 0.834 0.476 0.706
Se 0.283 0.240 0.381
Se 0.380 0.938 0.431
Se 0.796 0.265 0.369
Se 0.111 0.029 0.044
Se 0.187 0.396 0.004
Se 0.798 0.777 0.645
Se 0.705 0.070 0.067
Se 0.084 0.859 0.793
Se 0.498 0.148 0.213
Se 0.220 0.578 0.822
Se 0.999 0.644 0.469
Se 0.394 0.927 0.928
Se 0.103 0.357 0.538
Se 0.494 0.662 0.474
Se 0.894 0.435 0.168
Se 0.775 0.728 0.106
Se 0.543 0.109 0.747
Se 0.382 0.474 0.173
Se 0.809 0.207 0.897
Se 0.194 0.567 0.319
Se 0.354 0.298 0.854
Se 0.660 0.031 0.578
Se 0.620 0.357 0.518
Se 0.304 0.776 0.131
Se 0.211 0.070 0.583
Se 0.584 0.843 0.277
Se 0.984 0.153 0.718
Se 0.709 0.563 0.330
O 0.511 0.632 0.915
O 0.726 0.671 0.815
O 0.632 0.873 0.835
O 0.807 0.834 0.936
Si has 4 Se/O at 1.63–2.29 Å; Sn has 4 Se at 2.55–2.57 Å.

The relaxation of F2-2 on the coarser k-mesh, printed by the script:
step   energy/eV  volume/Å³  force/(eV/Å)  pressure/GPa  cycles
   1  -872.15101   1567.606        0.1951         1.201      12
   2   -872.2224   1598.208        0.1987         0.758      11
   3  -872.28631   1611.213        0.0549        -0.015      12
   4   -872.2894   1610.747        0.0304        -0.029      11

VASP's OSZICAR for F2-2, on the final 3×3×2 k-mesh:
       N       E                     dE             d eps       ncg     rms          rms(c)
DAV:   1    -0.872420733218E+03   -0.87242E+03   -0.96362E+00 10515   0.124E+01    0.603E+00
DAV:   2    -0.872307422964E+03    0.11331E+00   -0.72874E-01 10545   0.506E+00    0.430E+00
DAV:   3    -0.872342533009E+03   -0.35110E-01   -0.53182E-01 10650   0.266E+00    0.741E-01
DAV:   4    -0.872321117791E+03    0.21415E-01   -0.85593E-02 10485   0.174E+00    0.530E-01
DAV:   5    -0.872320223337E+03    0.89445E-03   -0.17708E-02 10635   0.459E-01    0.231E-01
DAV:   6    -0.872319951175E+03    0.27216E-03   -0.11360E-03 10170   0.214E-01    0.995E-02
DAV:   7    -0.872319521005E+03    0.43017E-03   -0.66365E-04 10410   0.765E-02    0.424E-02
DAV:   8    -0.872319612360E+03   -0.91355E-04   -0.33087E-05  5790   0.611E-02    0.131E-02
DAV:   9    -0.872319536462E+03    0.75898E-04   -0.67944E-05  6705   0.464E-02    0.131E-02
DAV:  10    -0.872319561190E+03   -0.24728E-04   -0.73185E-06  4590   0.416E-02    0.556E-03
DAV:  11    -0.872319551557E+03    0.96334E-05   -0.64646E-06  4500   0.269E-02
   1 F= -.87231955E+03 E0= -.87231955E+03  d E =-.198672E-11

F2-3, as DFT relaxed it:
P1; a 9.378, b 10.383, c 18.540, α 89.7, β 90.0, γ 63.2
Si 0.039 0.912 0.349
Si 0.357 0.107 0.504
Si 0.782 0.347 0.720
Si 0.174 0.552 0.930
Si 0.283 0.847 0.475
Si 0.588 0.760 0.126
Si 0.501 0.935 0.824
Si 0.878 0.143 0.021
Si 0.282 0.347 0.231
Si 0.617 0.587 0.447
Si 0.783 0.847 0.975
Si 0.104 0.782 0.602
Sn 0.090 0.245 0.874
Sn 0.991 0.451 0.563
Sn 0.867 0.658 0.287
Sn 0.179 0.041 0.180
Sn 0.595 0.243 0.388
Sn 0.487 0.450 0.077
Sn 0.372 0.654 0.771
Sn 0.677 0.037 0.664
Se 0.841 0.124 0.306
Se 0.157 0.360 0.981
Se 0.758 0.661 0.031
Se 0.670 0.335 0.970
Se 0.118 0.571 0.645
Se 0.409 0.204 0.604
Se 0.178 0.823 0.245
Se 0.565 0.529 0.668
Se 0.975 0.741 0.393
Se 0.850 0.451 0.813
Se 0.559 0.021 0.422
Se 0.845 0.956 0.069
Se 0.244 0.658 0.021
Se 0.968 0.248 0.632
Se 0.369 0.937 0.074
Se 0.741 0.165 0.768
Se 0.648 0.870 0.219
Se 0.333 0.452 0.833
Se 0.292 0.126 0.773
Se 0.597 0.393 0.497
Se 0.572 0.033 0.919
Se 0.144 0.302 0.454
Se 0.571 0.569 0.178
Se 0.937 0.243 0.118
Se 0.672 0.824 0.731
Se 0.058 0.529 0.183
Se 0.459 0.757 0.877
Se 0.369 0.446 0.318
Se 0.054 0.037 0.930
Se 0.954 0.739 0.882
Se 0.733 0.673 0.529
Se 0.454 0.243 0.138
Se 0.869 0.953 0.557
Se 0.247 0.165 0.283
Se 0.154 0.872 0.705
Se 0.765 0.490 0.347
O 0.146 0.928 0.415
O 0.442 0.727 0.435
O 0.227 0.766 0.536
O 0.320 0.968 0.515
Si has 4 Se/O at 1.63–2.29 Å; Sn has 4 Se at 2.55–2.57 Å.

The relaxation of F2-3 on the coarser k-mesh, printed by the script:
step   energy/eV  volume/Å³  force/(eV/Å)  pressure/GPa  cycles
   1  -872.15239   1567.603        0.1985         1.193      12
   2  -872.22513   1598.364        0.1958         0.744      11
   3  -872.28674   1611.187        0.0539        -0.009      12
   4  -872.28942   1610.812        0.0269        -0.029      11

VASP's OSZICAR for F2-3, on the final 3×3×2 k-mesh:
       N       E                     dE             d eps       ncg     rms          rms(c)
DAV:   1    -0.872422888369E+03   -0.87242E+03   -0.96408E+00 10245   0.125E+01    0.602E+00
DAV:   2    -0.872307902317E+03    0.11499E+00   -0.74916E-01 10605   0.516E+00    0.431E+00
DAV:   3    -0.872342999816E+03   -0.35097E-01   -0.54147E-01 10650   0.267E+00    0.751E-01
DAV:   4    -0.872321113925E+03    0.21886E-01   -0.88059E-02 10500   0.173E+00    0.535E-01
DAV:   5    -0.872320212616E+03    0.90131E-03   -0.18557E-02 10605   0.471E-01    0.230E-01
DAV:   6    -0.872319960560E+03    0.25206E-03   -0.11700E-03 10140   0.218E-01    0.102E-01
DAV:   7    -0.872319517818E+03    0.44274E-03   -0.64256E-04 10215   0.793E-02    0.431E-02
DAV:   8    -0.872319612990E+03   -0.95172E-04   -0.38782E-05  5940   0.642E-02    0.126E-02
DAV:   9    -0.872319540008E+03    0.72982E-04   -0.59828E-05  6525   0.475E-02    0.120E-02
DAV:  10    -0.872319558352E+03   -0.18344E-04   -0.75817E-06  4770   0.424E-02    0.519E-03
DAV:  11    -0.872319552137E+03    0.62151E-05   -0.64140E-06  4500   0.271E-02
   1 F= -.87231955E+03 E0= -.87231955E+03  d E =-.623084E-20

F2-5, as DFT relaxed it:
P1; a 9.388, b 10.380, c 18.520, α 90.3, β 90.0, γ 116.8
Si 0.067 0.061 0.328
Si 0.670 0.754 0.875
Si 0.474 0.854 0.524
Si 0.847 0.687 0.748
Si 0.336 0.494 0.903
Si 0.869 0.151 0.478
Si 0.669 0.249 0.118
Si 0.597 0.014 0.845
Si 0.915 0.820 0.002
Si 0.366 0.656 0.223
Si 0.773 0.446 0.432
Si 0.158 0.243 0.629
Sn 0.570 0.555 0.580
Sn 0.472 0.353 0.274
Sn 0.771 0.947 0.171
Sn 0.162 0.752 0.377
Sn 0.086 0.565 0.063
Sn 0.962 0.358 0.787
Sn 0.358 0.148 0.961
Sn 0.278 0.942 0.686
Se 0.086 0.872 0.275
Se 0.896 0.964 0.423
Se 0.583 0.350 0.032
Se 0.978 0.648 0.956
Se 0.370 0.430 0.680
Se 0.305 0.740 0.617
Se 0.005 0.160 0.231
Se 0.836 0.477 0.705
Se 0.284 0.241 0.380
Se 0.404 0.961 0.434
Se 0.807 0.259 0.384
Se 0.113 0.030 0.044
Se 0.190 0.398 0.004
Se 0.789 0.773 0.645
Se 0.700 0.065 0.066
Se 0.084 0.858 0.791
Se 0.505 0.145 0.214
Se 0.219 0.580 0.822
Se 0.980 0.636 0.485
Se 0.393 0.927 0.925
Se 0.084 0.337 0.532
Se 0.497 0.665 0.472
Se 0.892 0.434 0.166
Se 0.779 0.731 0.106
Se 0.547 0.111 0.744
Se 0.393 0.470 0.170
Se 0.808 0.209 0.896
Se 0.193 0.547 0.315
Se 0.354 0.299 0.853
Se 0.695 0.045 0.571
Se 0.600 0.344 0.524
Se 0.303 0.772 0.133
Se 0.202 0.061 0.582
Se 0.583 0.834 0.277
Se 0.981 0.150 0.720
Se 0.715 0.552 0.336
O 0.511 0.633 0.914
O 0.728 0.672 0.815
O 0.634 0.875 0.834
O 0.806 0.835 0.936
Si has 4 Se/O at 1.63–2.30 Å; Sn has 4 Se at 2.54–2.57 Å.

The relaxation of F2-5 on the coarser k-mesh, printed by the script:
step   energy/eV  volume/Å³  force/(eV/Å)  pressure/GPa  cycles
   1  -872.07513   1568.896         0.204         1.183      12
   2   -872.1397   1600.457        0.2366         0.742      11
   3  -872.16993   1615.938        0.3695         0.044      12
   4  -872.18114    1612.77        0.1217        -0.271      11
   5  -872.20994   1610.222        0.0389         0.025      11

VASP's OSZICAR for F2-5, on the final 3×3×2 k-mesh:
       N       E                     dE             d eps       ncg     rms          rms(c)
DAV:   1    -0.872340721300E+03   -0.87234E+03   -0.96331E+00 10485   0.125E+01    0.603E+00
DAV:   2    -0.872227214559E+03    0.11351E+00   -0.72403E-01 10560   0.507E+00    0.431E+00
DAV:   3    -0.872262776816E+03   -0.35562E-01   -0.52971E-01 10650   0.261E+00    0.733E-01
DAV:   4    -0.872241112282E+03    0.21665E-01   -0.86403E-02 10500   0.172E+00    0.527E-01
DAV:   5    -0.872240344032E+03    0.76825E-03   -0.16746E-02 10665   0.441E-01    0.230E-01
DAV:   6    -0.872240085484E+03    0.25855E-03   -0.10927E-03 10170   0.212E-01    0.970E-02
DAV:   7    -0.872239666487E+03    0.41900E-03   -0.65360E-04 10305   0.760E-02    0.418E-02
DAV:   8    -0.872239755730E+03   -0.89243E-04   -0.30004E-05  5700   0.614E-02    0.129E-02
DAV:   9    -0.872239683543E+03    0.72188E-04   -0.61166E-05  6570   0.478E-02    0.127E-02
DAV:  10    -0.872239709241E+03   -0.25698E-04   -0.73822E-06  4860   0.413E-02    0.526E-03
DAV:  11    -0.872239700418E+03    0.88234E-05   -0.61539E-06  4500   0.257E-02
   1 F= -.87223970E+03 E0= -.87223970E+03  d E =-.518980E-16

F2-10, as DFT relaxed it:
P1; a 9.394, b 10.388, c 18.500, α 89.6, β 90.0, γ 63.1
Si 0.983 0.948 0.326
Si 0.084 0.249 0.873
Si 0.377 0.155 0.535
Si 0.984 0.442 0.583
Si 0.840 0.321 0.746
Si 0.158 0.507 0.903
Si 0.582 0.748 0.118
Si 0.417 0.988 0.846
Si 0.905 0.181 0.000
Si 0.288 0.347 0.222
Si 0.695 0.539 0.431
Si 0.080 0.740 0.628
Sn 0.883 0.647 0.274
Sn 0.287 0.848 0.480
Sn 0.177 0.053 0.169
Sn 0.581 0.250 0.377
Sn 0.479 0.436 0.062
Sn 0.393 0.642 0.788
Sn 0.791 0.852 0.960
Sn 0.671 0.057 0.687
Se 0.771 0.131 0.272
Se 0.051 0.054 0.418
Se 0.767 0.650 0.030
Se 0.670 0.353 0.956
Se 0.045 0.552 0.676
Se 0.446 0.268 0.623
Se 0.151 0.844 0.232
Se 0.637 0.529 0.705
Se 0.951 0.766 0.380
Se 0.539 0.050 0.439
Se 0.486 0.728 0.378
Se 0.918 0.971 0.042
Se 0.210 0.604 0.003
Se 0.975 0.247 0.639
Se 0.366 0.930 0.065
Se 0.785 0.143 0.790
Se 0.643 0.852 0.213
Se 0.358 0.420 0.821
Se 0.660 0.358 0.483
Se 0.534 0.074 0.926
Se 0.251 0.639 0.535
Se 0.152 0.340 0.488
Se 0.544 0.564 0.166
Se 0.957 0.269 0.103
Se 0.571 0.889 0.747
Se 0.076 0.533 0.169
Se 0.394 0.796 0.896
Se 0.348 0.457 0.314
Se 0.944 0.699 0.852
Se 0.363 0.961 0.586
Se 0.770 0.630 0.528
Se 0.465 0.230 0.132
Se 0.860 0.930 0.582
Se 0.254 0.165 0.275
Se 0.161 0.839 0.718
Se 0.859 0.437 0.335
O 0.123 0.367 0.915
O 0.948 0.333 0.812
O 0.243 0.128 0.833
O 0.026 0.166 0.933
Si has 4 Se/O at 1.63–2.30 Å; Sn has 4 Se at 2.54–2.57 Å.

The relaxation of F2-10 on the coarser k-mesh, printed by the script:
step   energy/eV  volume/Å³  force/(eV/Å)  pressure/GPa  cycles
   1  -872.04595   1569.065         0.198         1.183      12
   2  -872.11137   1600.624        0.2116         0.742      11
   3  -872.17171   1613.954        0.0649        -0.071      12
   4  -872.17878   1611.403        0.0369        -0.043      11
   5   -872.1824   1610.473        0.0164         0.042      11

VASP's OSZICAR for F2-10, on the final 3×3×2 k-mesh:
       N       E                     dE             d eps       ncg     rms          rms(c)
DAV:   1    -0.872314528035E+03   -0.87231E+03   -0.96336E+00 10350   0.125E+01    0.601E+00
DAV:   2    -0.872198917612E+03    0.11561E+00   -0.74777E-01 10560   0.513E+00    0.431E+00
DAV:   3    -0.872233041097E+03   -0.34123E-01   -0.53294E-01 10635   0.264E+00    0.745E-01
DAV:   4    -0.872212073418E+03    0.20968E-01   -0.85650E-02 10545   0.167E+00    0.529E-01
DAV:   5    -0.872211086652E+03    0.98677E-03   -0.18011E-02 10575   0.464E-01    0.226E-01
DAV:   6    -0.872210842635E+03    0.24402E-03   -0.11624E-03 10215   0.213E-01    0.984E-02
DAV:   7    -0.872210417984E+03    0.42465E-03   -0.60872E-04 10140   0.776E-02    0.399E-02
DAV:   8    -0.872210504174E+03   -0.86191E-04   -0.31138E-05  5790   0.601E-02    0.122E-02
DAV:   9    -0.872210433126E+03    0.71048E-04   -0.57564E-05  6435   0.500E-02    0.118E-02
DAV:  10    -0.872210453045E+03   -0.19919E-04   -0.74120E-06  4725   0.414E-02    0.496E-03
DAV:  11    -0.872210447205E+03    0.58406E-05   -0.62227E-06  4500   0.265E-02
   1 F= -.87221045E+03 E0= -.87221045E+03  d E =-.224404E-14

F2-20, as DFT relaxed it:
P1; a 9.407, b 10.383, c 18.484, α 89.6, β 90.0, γ 63.1
Si 0.933 0.041 0.674
Si 0.332 0.756 0.124
Si 0.547 0.842 0.473
Si 0.151 0.689 0.250
Si 0.665 0.494 0.096
Si 0.324 0.242 0.876
Si 0.217 0.950 0.830
Si 0.405 0.013 0.153
Si 0.835 0.750 0.621
Si 0.090 0.826 0.996
Si 0.225 0.456 0.578
Si 0.829 0.254 0.369
Sn 0.420 0.560 0.419
Sn 0.534 0.347 0.728
Sn 0.136 0.150 0.523
Sn 0.923 0.565 0.940
Sn 0.631 0.666 0.781
Sn 0.039 0.357 0.211
Sn 0.640 0.147 0.038
Sn 0.726 0.943 0.313
Se 0.899 0.851 0.718
Se 0.102 0.942 0.580
Se 0.408 0.340 0.966
Se 0.043 0.645 0.043
Se 0.613 0.436 0.316
Se 0.718 0.731 0.380
Se 0.996 0.131 0.776
Se 0.166 0.477 0.292
Se 0.726 0.235 0.623
Se 0.621 0.938 0.569
Se 0.206 0.265 0.629
Se 0.886 0.035 0.956
Se 0.816 0.399 0.996
Se 0.202 0.778 0.353
Se 0.285 0.056 0.923
Se 0.914 0.861 0.206
Se 0.493 0.140 0.783
Se 0.783 0.579 0.176
Se 0.008 0.645 0.528
Se 0.603 0.926 0.071
Se 0.895 0.357 0.463
Se 0.505 0.663 0.525
Se 0.103 0.436 0.833
Se 0.219 0.751 0.887
Se 0.458 0.111 0.253
Se 0.618 0.447 0.836
Se 0.192 0.205 0.102
Se 0.809 0.562 0.671
Se 0.641 0.302 0.145
Se 0.338 0.032 0.422
Se 0.385 0.355 0.481
Se 0.710 0.789 0.881
Se 0.789 0.071 0.417
Se 0.374 0.864 0.731
Se 0.016 0.155 0.282
Se 0.297 0.558 0.670
O 0.490 0.634 0.084
O 0.271 0.675 0.183
O 0.370 0.873 0.166
O 0.199 0.841 0.062
Si has 4 Se/O at 1.63–2.31 Å; Sn has 4 Se at 2.52–2.58 Å.

The relaxation of F2-20 on the coarser k-mesh, printed by the script:
step   energy/eV  volume/Å³  force/(eV/Å)  pressure/GPa  cycles
   1   -871.9564   1568.037        0.1902         1.202      12
   2  -872.02652   1598.636        0.2613         0.763      11
   3  -872.07757   1613.217        0.2742        -0.077      12
   4  -872.08225   1611.223        0.1781        -0.103      12
   5  -872.09389   1610.027         0.025         0.035      11

VASP's OSZICAR for F2-20, on the final 3×3×2 k-mesh:
       N       E                     dE             d eps       ncg     rms          rms(c)
DAV:   1    -0.872225521051E+03   -0.87223E+03   -0.96666E+00 10410   0.125E+01    0.601E+00
DAV:   2    -0.872109491507E+03    0.11603E+00   -0.74835E-01 10575   0.516E+00    0.432E+00
DAV:   3    -0.872143555093E+03   -0.34064E-01   -0.53041E-01 10680   0.263E+00    0.740E-01
DAV:   4    -0.872122550021E+03    0.21005E-01   -0.85055E-02 10500   0.171E+00    0.532E-01
DAV:   5    -0.872121641365E+03    0.90866E-03   -0.17061E-02 10620   0.453E-01    0.233E-01
DAV:   6    -0.872121400832E+03    0.24053E-03   -0.11807E-03 10470   0.210E-01    0.994E-02
DAV:   7    -0.872120967215E+03    0.43362E-03   -0.64204E-04  9945   0.845E-02    0.451E-02
DAV:   8    -0.872121072887E+03   -0.10567E-03   -0.36534E-05  5880   0.638E-02    0.127E-02
DAV:   9    -0.872121001504E+03    0.71383E-04   -0.51273E-05  6345   0.497E-02    0.116E-02
DAV:  10    -0.872121020443E+03   -0.18939E-04   -0.73080E-06  4815   0.407E-02    0.462E-03
DAV:  11    -0.872121014515E+03    0.59280E-05   -0.60049E-06  4500   0.260E-02
   1 F= -.87212101E+03 E0= -.87212101E+03  d E =-.264089E-11

S141, as DFT relaxed it:
P1; a 9.388, b 10.398, c 18.491, α 90.1, β 90.0, γ 116.8
Si 0.155 0.809 0.123
Si 0.979 0.550 0.421
Si 0.893 0.363 0.726
Si 0.276 0.147 0.521
Si 0.186 0.950 0.831
Si 0.484 0.052 0.174
Si 0.574 0.756 0.627
Si 0.473 0.551 0.925
Si 0.283 0.657 0.776
Si 0.398 0.294 0.225
Si 0.747 0.161 0.055
Si 0.638 0.943 0.294
Sn 0.985 0.052 0.675
Sn 0.385 0.848 0.466
Sn 0.789 0.657 0.269
Sn 0.183 0.446 0.079
Sn 0.592 0.259 0.884
Sn 0.873 0.859 0.984
Sn 0.677 0.451 0.575
Sn 0.067 0.243 0.364
Se 0.740 0.837 0.724
Se 0.215 0.692 0.032
Se 0.058 0.952 0.563
Se 0.743 0.357 0.003
Se 0.627 0.637 0.026
Se 0.050 0.467 0.319
Se 0.438 0.750 0.347
Se 0.166 0.145 0.787
Se 0.575 0.411 0.316
Se 0.964 0.273 0.628
Se 0.950 0.610 0.170
Se 0.562 0.951 0.578
Se 0.431 0.234 0.621
Se 0.802 0.064 0.954
Se 0.253 0.352 0.964
Se 0.949 0.747 0.386
Se 0.350 0.036 0.928
Se 0.741 0.854 0.207
Se 0.686 0.168 0.774
Se 0.391 0.493 0.179
Se 0.639 0.665 0.528
Se 0.241 0.335 0.477
Se 0.145 0.632 0.517
Se 0.562 0.470 0.830
Se 0.958 0.764 0.873
Se 0.066 0.461 0.821
Se 0.354 0.570 0.676
Se 0.087 0.979 0.081
Se 0.939 0.247 0.141
Se 0.362 0.070 0.423
Se 0.768 0.354 0.467
Se 0.450 0.742 0.874
Se 0.791 0.039 0.394
Se 0.262 0.855 0.735
Se 0.161 0.123 0.267
Se 0.861 0.553 0.684
O 0.313 0.907 0.172
O 0.586 0.059 0.101
O 0.580 0.045 0.247
O 0.458 0.197 0.176
Si has 4 Se/O at 1.63–2.30 Å; Sn has 4 Se at 2.54–2.59 Å.

The relaxation of S141 on the coarser k-mesh, printed by the script:
step   energy/eV  volume/Å³  force/(eV/Å)  pressure/GPa  cycles
   1  -871.82149   1568.272        0.2021         1.191      12
   2  -871.88898   1598.656        0.2113         0.756      11
   3  -871.95761   1611.078        0.0472        -0.013      12
   4  -871.96032   1610.982        0.0186        -0.001      11

VASP's OSZICAR for S141, on the final 3×3×2 k-mesh:
       N       E                     dE             d eps       ncg     rms          rms(c)
DAV:   1    -0.872100368122E+03   -0.87210E+03   -0.96524E+00 10335   0.124E+01    0.601E+00
DAV:   2    -0.871983020289E+03    0.11735E+00   -0.75621E-01 10605   0.523E+00    0.431E+00
DAV:   3    -0.872016753572E+03   -0.33733E-01   -0.52766E-01 10635   0.261E+00    0.740E-01
DAV:   4    -0.871996294287E+03    0.20459E-01   -0.83953E-02 10500   0.173E+00    0.530E-01
DAV:   5    -0.871995369392E+03    0.92490E-03   -0.17089E-02 10620   0.457E-01    0.230E-01
DAV:   6    -0.871995113461E+03    0.25593E-03   -0.10851E-03 10365   0.207E-01    0.984E-02
DAV:   7    -0.871994689129E+03    0.42433E-03   -0.60084E-04 10260   0.750E-02    0.402E-02
DAV:   8    -0.871994774979E+03   -0.85851E-04   -0.27460E-05  5655   0.600E-02    0.124E-02
DAV:   9    -0.871994701700E+03    0.73279E-04   -0.59489E-05  6390   0.495E-02    0.122E-02
DAV:  10    -0.871994724233E+03   -0.22533E-04   -0.76938E-06  4680   0.420E-02    0.506E-03
DAV:  11    -0.871994718915E+03    0.53189E-05   -0.60741E-06  4500   0.259E-02
   1 F= -.87199472E+03 E0= -.87199472E+03  d E =-.650932E-19

S12, as DFT relaxed it:
P1; a 4.777, b 15.736, c 18.490, α 65.4, β 82.6, γ 81.3
Si 0.678 0.334 0.684
Si 0.820 0.846 0.934
Si 0.765 0.230 0.585
Si 0.402 0.131 0.527
Si 0.029 0.253 0.130
Si 0.130 0.113 0.062
Si 0.722 0.988 0.000
Si 0.434 0.383 0.189
Si 0.125 0.414 0.737
Sn 0.416 0.707 0.873
Sn 0.009 0.980 0.485
Sn 0.113 0.817 0.410
Sn 0.712 0.677 0.333
Sn 0.318 0.536 0.260
Sn 0.534 0.546 0.795
Se 0.539 0.986 0.893
Se 0.901 0.187 0.710
Se 0.090 0.861 0.820
Se 0.720 0.706 0.749
Se 0.222 0.992 0.602
Se 0.274 0.560 0.675
Se 0.825 0.819 0.536
Se 0.423 0.660 0.463
Se 0.521 0.375 0.562
Se 0.006 0.518 0.386
Se 0.090 0.262 0.477
Se 0.622 0.378 0.298
Se 0.658 0.125 0.417
Se 0.231 0.244 0.239
Se 0.329 0.971 0.366
Se 0.848 0.112 0.172
Se 0.906 0.836 0.283
Se 0.424 0.976 0.110
Se 0.538 0.691 0.203
Se 0.008 0.849 0.041
Se 0.151 0.523 0.140
Se 0.638 0.705 0.992
Se 0.734 0.389 0.079
Se 0.221 0.549 0.917
Se 0.319 0.252 0.022
Se 0.886 0.396 0.856
Se 0.928 0.126 0.951
O 0.585 0.148 0.588
O 0.903 0.403 0.683
O 0.405 0.336 0.748
Si has 4 Se/O at 1.63–2.30 Å; Sn has 4 Se at 2.54–2.59 Å.

The relaxation of S12 on the coarser k-mesh, printed by the script:
step   energy/eV  volume/Å³  force/(eV/Å)  pressure/GPa  cycles
   1  -653.78445   1214.618         0.256         1.137      12
   2  -653.82016    1239.03        0.2562         0.797      12
   3  -653.87129   1245.682        0.0275         0.024      13

VASP's OSZICAR for S12, on the final 5×2×2 k-mesh:
       N       E                     dE             d eps       ncg     rms          rms(c)
DAV:   1    -0.653983414151E+03   -0.65398E+03   -0.73074E+00  9272   0.140E+01    0.496E+00
DAV:   2    -0.653883758592E+03    0.99656E-01   -0.62622E-01  9344   0.573E+00    0.362E+00
DAV:   3    -0.653914792079E+03   -0.31033E-01   -0.46188E-01  9312   0.265E+00    0.692E-01
DAV:   4    -0.653895760198E+03    0.19032E-01   -0.10539E-01  9024   0.207E+00    0.515E-01
DAV:   5    -0.653895812707E+03   -0.52509E-04   -0.20575E-02  9192   0.789E-01    0.231E-01
DAV:   6    -0.653895896455E+03   -0.83748E-04   -0.22139E-03  9248   0.292E-01    0.108E-01
DAV:   7    -0.653895649980E+03    0.24648E-03   -0.79829E-04  8568   0.149E-01    0.748E-02
DAV:   8    -0.653895777675E+03   -0.12770E-03   -0.17273E-04  6944   0.113E-01    0.339E-02
DAV:   9    -0.653895642259E+03    0.13542E-03   -0.13263E-04  7208   0.503E-02    0.214E-02
DAV:  10    -0.653895680387E+03   -0.38127E-04   -0.13335E-05  5024   0.500E-02    0.772E-03
DAV:  11    -0.653895671597E+03    0.87902E-05   -0.22296E-05  4984   0.382E-02
   1 F= -.65389567E+03 E0= -.65389567E+03  d E =-.932733E-20

Si2Se3O, as DFT relaxed it:
P1; a 6.746, b 6.912, c 10.871, α 72.7, β 74.5, γ 87.6
Si 0.536 0.455 0.471
Si 0.278 0.716 0.026
Si 0.574 0.670 0.713
Si 0.444 0.386 0.228
Si 0.909 0.360 0.285
Si 0.555 0.140 0.774
Se 0.547 0.765 0.498
Se 0.970 0.699 0.177
Se 0.367 0.044 0.992
Se 0.327 0.222 0.646
Se 0.241 0.642 0.842
Se 0.771 0.396 0.760
Se 0.730 0.209 0.183
Se 0.174 0.154 0.311
Se 0.788 0.908 0.725
O 0.444 0.499 0.340
O 0.762 0.362 0.432
O 0.434 0.558 0.092
Si has 4 Se/O at 1.62–2.29 Å.

The relaxation of Si2Se3O on the coarser k-mesh, printed by the script:
step   energy/eV  volume/Å³  force/(eV/Å)  pressure/GPa  cycles
   1  -216.32268    459.471        0.1693         0.896      10
   2  -216.32695    468.721        0.1673         0.527      13
   3  -216.33869    466.057        0.0266         0.022      11
   4  -216.33903    465.998        0.0105         0.008      11

VASP's OSZICAR for Si2Se3O, on the final 4×4×3 k-mesh:
       N       E                     dE             d eps       ncg     rms          rms(c)
DAV:   1    -0.216416163573E+03   -0.21642E+03   -0.28464E+00  5152   0.122E+01    0.412E+00
DAV:   2    -0.216348577175E+03    0.67586E-01   -0.17386E-01  4832   0.222E+00    0.291E+00
DAV:   3    -0.216353503228E+03   -0.49261E-02   -0.17603E-01  5528   0.244E+00    0.434E-01
DAV:   4    -0.216344774202E+03    0.87290E-02   -0.41591E-02  4776   0.144E+00    0.353E-01
DAV:   5    -0.216345447705E+03   -0.67350E-03   -0.10102E-02  5720   0.523E-01    0.109E-01
DAV:   6    -0.216345205695E+03    0.24201E-03   -0.74209E-04  5872   0.302E-01    0.652E-02
DAV:   7    -0.216345289836E+03   -0.84141E-04   -0.97879E-04  5792   0.172E-01    0.552E-02
DAV:   8    -0.216345226068E+03    0.63768E-04   -0.18805E-04  6280   0.152E-01    0.203E-02
DAV:   9    -0.216345229725E+03   -0.36569E-05   -0.14044E-04  5776   0.562E-02    0.121E-02
DAV:  10    -0.216345228481E+03    0.12438E-05   -0.60642E-06  2800   0.316E-02
   1 F= -.21634523E+03 E0= -.21634523E+03  d E =-.923967E-14

SiSeO, as DFT relaxed it:
P1; a 5.066, b 6.056, c 8.943, α 107.6, β 106.1, γ 93.9
Si 0.087 0.287 0.952
Si 0.569 0.002 0.953
Si 0.259 0.525 0.719
Si 0.073 0.349 0.361
Se 0.382 0.224 0.546
Se 0.760 0.010 0.215
Se 0.253 0.535 0.215
Se 0.951 0.651 0.539
O 0.115 0.446 0.841
O 0.527 0.729 0.839
O 0.763 0.172 0.902
O 0.260 0.072 0.918
Si has 4 Se/O at 1.61–2.29 Å.

The relaxation of SiSeO on the coarser k-mesh, printed by the script:
step   energy/eV  volume/Å³  force/(eV/Å)  pressure/GPa  cycles
   1  -134.91906    248.096        0.2386         1.093       9
   2  -134.91575    243.158        0.2564         1.336      11
   3  -134.93075    247.987        0.0433        -0.068      12
   4   -134.9312    247.645        0.0128         0.015       9

VASP's OSZICAR for SiSeO, on the final 5×4×3 k-mesh:
       N       E                     dE             d eps       ncg     rms          rms(c)
DAV:   1    -0.134971243952E+03   -0.13497E+03   -0.21408E+00  4204   0.131E+01    0.356E+00
DAV:   2    -0.134935964977E+03    0.35279E-01   -0.88130E-02  4082   0.175E+00    0.252E+00
DAV:   3    -0.134935431572E+03    0.53340E-03   -0.62265E-02  4308   0.130E+00    0.250E-01
DAV:   4    -0.134932981954E+03    0.24496E-02   -0.11333E-02  4282   0.723E-01    0.155E-01
DAV:   5    -0.134933063542E+03   -0.81588E-04   -0.12187E-03  4372   0.204E-01    0.658E-02
DAV:   6    -0.134933055051E+03    0.84906E-05   -0.77506E-05  4780   0.890E-02    0.309E-02
DAV:   7    -0.134933057016E+03   -0.19644E-05   -0.32631E-05  4212   0.341E-02
   1 F= -.13493306E+03 E0= -.13493306E+03  d E =-.166375E-26

Si2SnSe5O, as DFT relaxed it:
P-1; a 4.832, b 6.526, c 15.507, α 89.0, β 89.6, γ 77.6
Si 2i 0.508 0.915 0.587
Si 2i 0.058 0.872 0.723
Sn 2i 0.525 0.954 0.894
Se 2i 0.362 0.790 0.462
Se 2i 0.757 0.155 0.780
Se 2i 0.860 0.653 0.643
Se 2i 0.188 0.234 0.979
Se 2i 0.301 0.667 0.829
O 2i 0.261 0.979 0.660
Si has 4 Se/O at 1.63–2.30 Å; Sn has 4 Se at 2.55–2.58 Å.

The relaxation of Si2SnSe5O on the coarser k-mesh, printed by the script:
step   energy/eV  volume/Å³  force/(eV/Å)  pressure/GPa  cycles
   1  -251.58011     467.47        0.2267         1.133      14
   2  -251.59002    476.861        0.2296         0.802      10
   3  -251.61112    477.585        0.0155             0      11

VASP's OSZICAR for Si2SnSe5O, on the final 5×4×2 k-mesh:
       N       E                     dE             d eps       ncg     rms          rms(c)
DAV:   1    -0.251628741626E+03   -0.25163E+03   -0.28000E+00  5616   0.151E+01    0.265E+00
DAV:   2    -0.251608224625E+03    0.20517E-01   -0.53913E-01  6944   0.638E+00    0.289E+00
DAV:   3    -0.251611226343E+03   -0.30017E-02   -0.39802E-02  5984   0.719E-01    0.266E+00
DAV:   4    -0.251625058992E+03   -0.13833E-01   -0.55901E-02  6296   0.239E+00    0.116E+00
DAV:   5    -0.251614880011E+03    0.10179E-01   -0.37168E-02  6376   0.133E+00    0.876E-01
DAV:   6    -0.251608884225E+03    0.59958E-02   -0.40033E-02  6640   0.150E+00    0.119E-01
DAV:   7    -0.251609645377E+03   -0.76115E-03   -0.85096E-03  5392   0.545E-01    0.902E-02
DAV:   8    -0.251609810090E+03   -0.16471E-03   -0.11888E-03  6536   0.264E-01    0.115E-01
DAV:   9    -0.251609656267E+03    0.15382E-03   -0.44300E-04  5552   0.238E-01    0.379E-02
DAV:  10    -0.251609669792E+03   -0.13525E-04   -0.32352E-04  6272   0.836E-02    0.143E-02
DAV:  11    -0.251609663983E+03    0.58095E-05   -0.10419E-05  3592   0.272E-02    0.875E-03
DAV:  12    -0.251609658705E+03    0.52776E-05   -0.21347E-06  2832   0.258E-02
   1 F= -.25160966E+03 E0= -.25160966E+03  d E =-.240161E-11

Si2SnSe4O, as DFT relaxed it:
P-1; a 5.854, b 7.387, c 9.795, α 96.3, β 103.5, γ 103.1
Si 2i 0.034 0.185 0.084
Si 2i 0.583 0.324 0.257
Sn 2i 0.760 0.328 0.615
Se 2i 0.641 0.083 0.365
Se 2i 0.082 0.108 0.862
Se 2i 0.260 0.405 0.580
Se 2i 0.748 0.353 0.065
O 2i 0.292 0.314 0.191
Si has 4 Se/O at 1.64–2.32 Å; Sn has 4 Se at 2.72–3.05 Å.

The relaxation of Si2SnSe4O on the coarser k-mesh, printed by the script:
step   energy/eV  volume/Å³  force/(eV/Å)  pressure/GPa  cycles
   1  -222.70275    387.462        0.2218         1.045      12
   2  -222.71383     395.26        0.2156         0.607      13
   3  -222.73267    396.132        0.0201        -0.042      11
   4  -222.73302    395.176        0.0214        -0.005      11
   5  -222.73379    395.594        0.0058         0.027      11
   6  -222.73785    395.594        0.1598        -0.005      13
   7  -222.72942    387.732        0.1534         0.348      13
   8  -222.74669    394.079        0.0637         0.049      10
   9  -222.74926    395.274        0.0132        -0.014      11

VASP's OSZICAR for Si2SnSe4O, on the final 4×4×3 k-mesh:
       N       E                     dE             d eps       ncg     rms          rms(c)
DAV:   1    -0.222754359447E+03   -0.22275E+03   -0.28984E+00  6384   0.160E+01    0.259E+00
DAV:   2    -0.222741768198E+03    0.12591E-01   -0.42900E-01  6816   0.675E+00    0.229E+00
DAV:   3    -0.222747117856E+03   -0.53497E-02   -0.10303E-01  7128   0.158E+00    0.993E-01
DAV:   4    -0.222749487518E+03   -0.23697E-02   -0.14987E-02  6832   0.110E+00    0.444E-01
DAV:   5    -0.222749478035E+03    0.94833E-05   -0.65601E-03  5848   0.404E-01    0.163E-01
DAV:   6    -0.222749460130E+03    0.17904E-04   -0.68865E-04  7040   0.194E-01    0.129E-01
DAV:   7    -0.222749431670E+03    0.28460E-04   -0.49255E-04  7512   0.170E-01    0.291E-02
DAV:   8    -0.222749361691E+03    0.69979E-04   -0.60124E-05  5576   0.688E-02    0.296E-02
DAV:   9    -0.222749282361E+03    0.79330E-04   -0.76799E-05  6320   0.555E-02    0.104E-02
DAV:  10    -0.222749265047E+03    0.17314E-04   -0.46898E-06  3296   0.351E-02    0.533E-03
DAV:  11    -0.222749262961E+03    0.20857E-05   -0.77643E-06  3752   0.356E-02
   1 F= -.22274926E+03 E0= -.22274926E+03  d E =-.105083E-18

SiO2, as DFT relaxed it:
P3221; a 4.863, b 4.863, c 5.373, α 90.0, β 90.0, γ 120.0
Si 3a 0.000 0.464 0.333
O 6c 0.132 0.722 0.556
Si has 4 O at 1.61–1.62 Å.

The relaxation of SiO2 on the coarser k-mesh, printed by the script:
step  energy/eV  volume/Å³  force/(eV/Å)  pressure/GPa  cycles
   1  -88.07695    113.867        0.0463        -0.839       9
   2  -88.09082    111.604        0.0394        -0.393      10
   3  -88.09409    109.808         0.026        -0.094      11
   4  -88.09419    110.044        0.0043         0.047      11

VASP's OSZICAR for SiO2, on the final 6×6×4 k-mesh:
       N       E                     dE             d eps       ncg     rms          rms(c)
DAV:   1    -0.881261373132E+02   -0.88126E+02   -0.13329E+00  2960   0.824E+00    0.309E+00
DAV:   2    -0.880983415872E+02    0.27796E-01   -0.99596E-02  3472   0.250E+00    0.250E+00
DAV:   3    -0.880947841056E+02    0.35575E-02   -0.27158E-02  3616   0.875E-01    0.635E-01
DAV:   4    -0.880943534886E+02    0.43062E-03   -0.31748E-03  3808   0.584E-01    0.208E-01
DAV:   5    -0.880942916408E+02    0.61848E-04   -0.31457E-04  3312   0.106E-01    0.732E-02
DAV:   6    -0.880943039169E+02   -0.12276E-04   -0.28413E-05  3408   0.326E-02    0.492E-02
DAV:   7    -0.880943063349E+02   -0.24180E-05   -0.53708E-06  2640   0.245E-02
   1 F= -.88094306E+02 E0= -.88094306E+02  d E =-.463303E-27
